# The linear electro-optic effect: Li4MgN2O8, polymorph F1

The nominal charges in Li4MgN2O8 are Li +1, Mg +2, N +5 and O -2.

## Ordering F1-4 (P1)

It stands for 11% of the polymorph at 300 K. Its modes are its own, so what follows isn't averaged with other orderings.

The modes are from r²SCAN+rVV10, and the response to a field from r²SCAN, in our DFT code.

A field changes the inverse of ε∞ by r times the field, which is the linear electro-optic effect. In a field too fast for the crystal to change its shape, r has two parts. The electrons' is −4d/n⁴ along a principal axis, from the second-harmonic tensor d that was calculated with the piezoelectricity. In pm/V, with the light's pairs xx, yy, zz, yz, xz and xy as rows and the field along x, y and z as columns, it is:

```
-0.103  -0.112  -0.248
-0.070  -0.087  -0.345
 0.038  -0.106  -0.233
 0.052  -0.335  -0.110
-0.189   0.065   0.049
-0.088  -0.091   0.066
```

The ions' part comes from modes that both carry a dipole p and have a Raman tensor R. A field E moves the mode by p·E/ω², which changes ε∞ by 4πR/V times that. The dipoles and tensors are those calculated for the infrared and Raman spectra. Each mode gives the following to r₄₂, the largest entry of the whole, and to its own largest entry, in pm/V:

| cm⁻¹ | Symmetry | Size of p (e/√amu) | Size of R (Å²/√amu) | To r₄₂ | Its largest |
| --- | --- | --- | --- | --- | --- |
| 51.8 | A | 0.1365 | 0.543 | 0.1514 | 1.1087 |
| 93.5 | A | 0.0404 | 0.443 | -0.0222 | 0.0735 |
| 103.3 | A | 0.0910 | 0.581 | -0.0106 | 0.2098 |
| 104.3 | A | 0.0356 | 0.398 | 0.0229 | 0.0441 |
| 107.5 | A | 0.1715 | 0.437 | 0.0444 | 0.1952 |
| 108.5 | A | 0.0973 | 0.448 | 0.1015 | 0.1656 |
| 110.8 | A | 0.0396 | 0.283 | -0.0121 | 0.0335 |
| 113.4 | A | 0.2151 | 1.459 | -0.3322 | 0.7423 |
| 116.1 | A | 0.1146 | 1.413 | 0.1162 | 0.3436 |
| 121.2 | A | 0.1917 | 0.386 | 0.0271 | 0.2022 |
| 121.5 | A | 0.2768 | 0.652 | 0.0182 | 0.5166 |
| 125.8 | A | 0.0375 | 0.319 | 0.0030 | 0.0236 |
| 130.0 | A | 0.0318 | 0.208 | 0.0032 | 0.0151 |
| 132.0 | A | 0.1966 | 0.755 | 0.0938 | 0.2298 |
| 134.5 | A | 0.2936 | 0.669 | 0.0989 | 0.3358 |
| 135.4 | A | 0.0889 | 0.909 | -0.0198 | 0.1945 |
| 139.2 | A | 0.3907 | 0.541 | 0.0178 | 0.4052 |
| 143.9 | A | 0.0541 | 0.149 | -0.0005 | 0.0158 |
| 145.3 | A | 0.2187 | 0.417 | -0.0641 | 0.1392 |
| 148.3 | A | 0.0693 | 0.068 | -0.0005 | 0.0073 |
| 150.1 | A | 0.1058 | 1.584 | 0.0297 | 0.3724 |
| 156.2 | A | 0.0642 | 0.284 | 0.0009 | 0.0325 |
| 158.4 | A | 0.0804 | 0.706 | 0.0060 | 0.0782 |
| 158.7 | A | 0.0936 | 0.206 | -0.0036 | 0.0369 |
| 162.7 | A | 0.0395 | 0.293 | -0.0040 | 0.0162 |
| 169.3 | A | 0.1003 | 0.280 | 0.0135 | 0.0442 |
| 171.8 | A | 0.0876 | 0.304 | -0.0005 | 0.0348 |
| 172.8 | A | 0.1124 | 0.582 | -0.0184 | 0.0684 |
| 174.1 | A | 0.0266 | 1.256 | -0.0195 | 0.0438 |
| 177.8 | A | 0.0385 | 0.935 | -0.0139 | 0.0324 |
| 178.5 | A | 0.0720 | 0.441 | -0.0013 | 0.0400 |
| 179.6 | A | 0.1019 | 0.860 | -0.0750 | 0.0958 |
| 180.5 | A | 0.1069 | 1.938 | -0.1387 | 0.2247 |
| 183.4 | A | 0.0725 | 0.401 | -0.0005 | 0.0311 |
| 184.4 | A | 0.1082 | 0.580 | 0.0394 | 0.0717 |
| 186.0 | A | 0.0750 | 0.475 | -0.0317 | 0.0362 |
| 189.3 | A | 0.1778 | 1.051 | 0.0773 | 0.2274 |
| 193.8 | A | 0.1565 | 0.865 | 0.0152 | 0.1339 |
| 195.1 | A | 0.1906 | 1.407 | 0.1491 | 0.2811 |
| 199.9 | A | 0.1743 | 0.452 | -0.0207 | 0.0801 |
| 201.3 | A | 0.1045 | 0.184 | 0.0018 | 0.0232 |
| 203.9 | A | 0.1415 | 0.180 | -0.0002 | 0.0237 |
| 205.8 | A | 0.2069 | 0.088 | 0.0111 | 0.0147 |
| 208.8 | A | 0.1869 | 0.086 | -0.0028 | 0.0162 |
| 209.5 | A | 0.3691 | 0.409 | -0.0817 | 0.1438 |
| 211.2 | A | 0.4771 | 0.374 | -0.0354 | 0.1706 |
| 214.9 | A | 0.3215 | 0.611 | -0.0652 | 0.2000 |
| 218.5 | A | 0.0806 | 0.584 | -0.0255 | 0.0604 |
| 220.6 | A | 0.1603 | 0.362 | 0.0191 | 0.0543 |
| 223.1 | A | 0.0744 | 0.838 | -0.0001 | 0.0440 |
| 226.2 | A | 0.0531 | 0.200 | -0.0038 | 0.0058 |
| 230.1 | A | 0.0321 | 0.128 | 0.0001 | 0.0031 |
| 246.6 | A | 0.0553 | 0.034 | -0.0011 | 0.0011 |
| 256.5 | A | 0.0521 | 0.124 | -0.0002 | 0.0045 |
| 257.2 | A | 0.0509 | 0.190 | -0.0014 | 0.0066 |
| 262.1 | A | 0.1431 | 0.587 | -0.0001 | 0.0548 |
| 264.3 | A | 0.1901 | 0.463 | -0.0392 | 0.0486 |
| 268.1 | A | 0.0868 | 0.538 | 0.0044 | 0.0192 |
| 276.9 | A | 0.1239 | 0.942 | -0.0504 | 0.0504 |
| 280.1 | A | 0.1758 | 0.454 | -0.0055 | 0.0476 |
| 286.4 | A | 0.1735 | 0.431 | -0.0002 | 0.0496 |
| 293.9 | A | 0.0791 | 0.942 | -0.0037 | 0.0365 |
| 296.1 | A | 0.8448 | 0.203 | -0.0664 | 0.0685 |
| 302.8 | A | 0.7709 | 0.117 | 0.0317 | 0.0327 |
| 309.1 | A | 0.0873 | 0.219 | 0.0000 | 0.0106 |
| 311.0 | A | 0.0803 | 0.294 | 0.0020 | 0.0086 |
| 313.1 | A | 0.2172 | 0.237 | -0.0073 | 0.0172 |
| 315.8 | A | 0.1145 | 0.355 | -0.0009 | 0.0157 |
| 323.2 | A | 0.1967 | 0.590 | -0.0082 | 0.0480 |
| 328.6 | A | 0.5002 | 0.555 | 0.0025 | 0.1420 |
| 331.1 | A | 0.2687 | 0.089 | -0.0030 | 0.0100 |
| 332.7 | A | 0.0787 | 0.600 | -0.0015 | 0.0143 |
| 334.6 | A | 0.2415 | 0.395 | -0.0045 | 0.0342 |
| 338.0 | A | 0.5477 | 0.473 | 0.0077 | 0.1163 |
| 342.1 | A | 0.2049 | 0.341 | 0.0034 | 0.0175 |
| 343.7 | A | 0.2060 | 0.381 | -0.0125 | 0.0186 |
| 351.3 | A | 0.2249 | 0.718 | 0.0148 | 0.0424 |
| 351.7 | A | 0.1404 | 0.385 | -0.0013 | 0.0182 |
| 354.5 | A | 0.4402 | 0.498 | 0.0013 | 0.0812 |
| 359.3 | A | 0.1192 | 0.627 | -0.0012 | 0.0300 |
| 361.6 | A | 0.3700 | 0.440 | -0.0178 | 0.0380 |
| 371.7 | A | 0.2221 | 0.313 | -0.0010 | 0.0246 |
| 375.8 | A | 0.2179 | 0.635 | 0.0036 | 0.0304 |
| 377.7 | A | 0.2108 | 0.834 | -0.0197 | 0.0378 |
| 381.7 | A | 0.4135 | 1.140 | -0.0069 | 0.1038 |
| 382.0 | A | 0.5893 | 0.748 | -0.0270 | 0.1125 |
| 384.8 | A | 0.3269 | 1.076 | 0.0350 | 0.0827 |
| 388.9 | A | 0.2337 | 0.716 | 0.0268 | 0.0281 |
| 391.8 | A | 1.1323 | 0.271 | -0.0135 | 0.0900 |
| 394.1 | A | 0.6835 | 0.265 | -0.0016 | 0.0520 |
| 395.2 | A | 0.6710 | 0.407 | -0.0078 | 0.0652 |
| 400.0 | A | 1.0885 | 1.109 | -0.0684 | 0.2650 |
| 401.1 | A | 0.6538 | 0.319 | 0.0042 | 0.0434 |
| 407.7 | A | 0.2336 | 0.313 | 0.0095 | 0.0131 |
| 411.2 | A | 0.3442 | 1.601 | -0.0578 | 0.1111 |
| 416.1 | A | 0.3829 | 1.644 | -0.0209 | 0.1470 |
| 418.5 | A | 0.4279 | 1.133 | -0.0528 | 0.1071 |
| 428.8 | A | 0.2774 | 0.678 | -0.0169 | 0.0303 |
| 432.4 | A | 0.3930 | 0.185 | 0.0005 | 0.0135 |
| 438.6 | A | 0.2523 | 1.251 | -0.0002 | 0.0544 |
| 443.7 | A | 0.3861 | 0.780 | -0.0260 | 0.0677 |
| 445.2 | A | 0.0942 | 0.538 | 0.0021 | 0.0111 |
| 461.1 | A | 0.3601 | 0.274 | 0.0050 | 0.0150 |
| 468.1 | A | 0.9232 | 0.634 | 0.0395 | 0.0839 |
| 473.8 | A | 0.3360 | 0.946 | 0.0391 | 0.0439 |
| 476.1 | A | 0.3892 | 0.525 | 0.0186 | 0.0201 |
| 480.9 | A | 1.2280 | 0.547 | -0.0055 | 0.1177 |
| 484.5 | A | 0.7023 | 0.383 | -0.0014 | 0.0585 |
| 488.3 | A | 0.9125 | 0.869 | 0.0970 | 0.0970 |
| 495.9 | A | 0.7454 | 1.007 | 0.0031 | 0.1481 |
| 501.8 | A | 0.2000 | 1.542 | 0.0006 | 0.0544 |
| 505.4 | A | 0.4757 | 1.660 | 0.0472 | 0.1228 |
| 508.0 | A | 0.2036 | 1.169 | -0.0001 | 0.0425 |
| 511.4 | A | 0.1475 | 0.869 | 0.0003 | 0.0174 |
| 513.4 | A | 0.1862 | 1.570 | 0.0078 | 0.0345 |
| 519.9 | A | 0.4993 | 0.614 | -0.0022 | 0.0501 |
| 526.5 | A | 0.0774 | 0.522 | -0.0001 | 0.0058 |
| 530.2 | A | 0.2356 | 1.817 | 0.0003 | 0.0561 |
| 531.3 | A | 0.3868 | 4.105 | 0.0045 | 0.2554 |
| 538.6 | A | 0.1883 | 0.989 | -0.0002 | 0.0242 |
| 541.4 | A | 0.2596 | 1.142 | -0.0026 | 0.0411 |
| 553.9 | A | 0.2481 | 0.456 | 0.0023 | 0.0159 |
| 559.9 | A | 0.3735 | 0.786 | 0.0267 | 0.0267 |
| 571.2 | A | 0.1274 | 0.849 | 0.0002 | 0.0135 |
| 581.4 | A | 1.1079 | 6.593 | -0.0088 | 1.0362 |
| 588.0 | A | 0.2127 | 0.939 | -0.0006 | 0.0225 |
| 602.1 | A | 0.4924 | 10.939 | -0.0310 | 0.7039 |
| 606.9 | A | 0.4238 | 1.780 | 0.0000 | 0.0777 |
| 616.5 | A | 0.2238 | 3.622 | -0.0048 | 0.1003 |
| 705.6 | A | 0.0646 | 0.137 | 0.0000 | 0.0009 |
| 707.9 | A | 0.0265 | 0.190 | -0.0001 | 0.0004 |
| 708.7 | A | 0.0104 | 0.468 | 0.0000 | 0.0005 |
| 710.5 | A | 0.0122 | 1.015 | -0.0002 | 0.0010 |
| 713.2 | A | 0.0122 | 0.353 | 0.0000 | 0.0005 |
| 715.0 | A | 0.0098 | 0.508 | 0.0000 | 0.0006 |
| 716.2 | A | 0.0436 | 0.417 | 0.0001 | 0.0020 |
| 718.9 | A | 0.0058 | 3.300 | 0.0000 | 0.0018 |
| 757.5 | A | 0.0065 | 1.426 | 0.0006 | 0.0006 |
| 758.6 | A | 0.0102 | 3.624 | 0.0014 | 0.0021 |
| 760.9 | A | 0.0115 | 0.450 | 0.0000 | 0.0002 |
| 761.2 | A | 0.0069 | 1.702 | 0.0001 | 0.0007 |
| 762.0 | A | 0.0107 | 0.211 | 0.0000 | 0.0002 |
| 763.3 | A | 0.0075 | 1.501 | 0.0001 | 0.0007 |
| 765.2 | A | 0.0145 | 0.284 | -0.0001 | 0.0002 |
| 767.4 | A | 0.0276 | 0.467 | 0.0001 | 0.0008 |
| 802.7 | A | 0.1955 | 1.684 | 0.0000 | 0.0243 |
| 806.0 | A | 0.0321 | 1.669 | -0.0002 | 0.0030 |
| 807.6 | A | 0.3550 | 1.328 | 0.0001 | 0.0400 |
| 809.7 | A | 0.3258 | 1.335 | 0.0002 | 0.0265 |
| 821.8 | A | 0.0048 | 0.222 | 0.0000 | 0.0001 |
| 823.7 | A | 0.0150 | 0.267 | 0.0000 | 0.0003 |
| 825.8 | A | 0.0098 | 0.205 | 0.0000 | 0.0002 |
| 826.3 | A | 0.0039 | 0.184 | 0.0000 | 0.0001 |
| 1087.0 | A | 0.0442 | 4.441 | 0.0015 | 0.0056 |
| 1089.3 | A | 0.0896 | 9.223 | 0.0052 | 0.0211 |
| 1092.2 | A | 0.0574 | 2.703 | 0.0005 | 0.0035 |
| 1092.9 | A | 0.0681 | 6.460 | -0.0018 | 0.0133 |
| 1095.5 | A | 0.0489 | 1.372 | 0.0013 | 0.0013 |
| 1096.6 | A | 0.1421 | 10.581 | -0.0050 | 0.0423 |
| 1098.0 | A | 0.0700 | 3.750 | 0.0007 | 0.0073 |
| 1099.1 | A | 0.0863 | 9.797 | 0.0027 | 0.0229 |
| 1367.1 | A | 0.0688 | 0.097 | 0.0000 | 0.0002 |
| 1379.6 | A | 0.1557 | 0.149 | 0.0001 | 0.0006 |
| 1391.6 | A | 0.3269 | 0.150 | 0.0003 | 0.0010 |
| 1398.4 | A | 0.4740 | 0.156 | 0.0002 | 0.0018 |
| 1403.7 | A | 2.1011 | 0.541 | 0.0051 | 0.0251 |
| 1408.5 | A | 0.2538 | 1.817 | 0.0001 | 0.0106 |
| 1410.5 | A | 0.7035 | 2.765 | -0.0003 | 0.0472 |
| 1413.0 | A | 1.2836 | 2.223 | -0.0044 | 0.0721 |
| 1419.9 | A | 0.1471 | 0.094 | 0.0000 | 0.0003 |
| 1430.0 | A | 0.1561 | 0.305 | 0.0000 | 0.0010 |
| 1433.1 | A | 0.3880 | 0.498 | 0.0000 | 0.0046 |
| 1435.5 | A | 0.4705 | 1.158 | 0.0004 | 0.0119 |
| 1450.6 | A | 2.4825 | 0.278 | -0.0021 | 0.0134 |
| 1487.9 | A | 0.1470 | 9.415 | 0.0074 | 0.0232 |
| 1493.9 | A | 0.1546 | 7.191 | -0.0075 | 0.0227 |
| 1542.6 | A | 0.3259 | 0.491 | -0.0002 | 0.0041 |

Together with the electrons' part, the tensor at zero strain is:

```
 0.170  -0.169  -0.136
 0.392  -0.019  -0.191
 0.381   0.045  -0.125
 0.226  -0.434  -0.110
-0.211   0.126   0.100
-0.090   0.044   0.123
```

So r₄₂ is -0.335 from the electrons plus -0.099 from the ions, or -0.434 pm/V. The estimate for d gives an error under 0.001, an error of 0.00627 Å² in each atom's Raman slopes 0.005, the tests of the frequencies 0.000 and the error of ε∞ 0.000, which is 0.005 in quadrature. A slow field also strains the crystal, which adds a part that isn't included. The light's frequency is taken as zero.

The error bars are numerical, and rounded up. They leave out the functional's own error, which is usually the larger, and all effects of temperature.
